# Phonons of S1 in DFT: Y2V4Cu3O16

Calculated with VASP (r²SCAN+rVV10) and phonopy.

## The displacements

| Run | Atom | Displacement (Å) | Energy above the undisplaced cell (meV) | Restoring force over displacement (eV/Å²) | Electronic steps |
| --- | --- | --- | --- | --- | --- |
| 1 | O 1 | −0.0156 0.0125 −0.0001 | 5.68 | 27.380 | 26 |
| 2 | O 1 | 0.0036 0.0053 −0.0190 | 1.33 | 6.803 | 24 |
| 3 | O 1 | −0.0159 −0.0122 −0.0000 | 1.38 | 6.761 | 24 |
| 4 | O 4 | −0.0156 0.0125 −0.0001 | 2.91 | 14.556 | 25 |
| 5 | O 4 | 0.0036 0.0053 −0.0190 | 3.29 | 15.993 | 25 |
| 6 | O 4 | −0.0159 −0.0122 −0.0000 | 4.13 | 20.066 | 25 |
| 7 | O 7 | −0.0156 0.0125 −0.0001 | 1.98 | 9.795 | 25 |
| 8 | O 7 | 0.0036 0.0053 −0.0190 | 4.31 | 20.556 | 25 |
| 9 | O 7 | −0.0159 −0.0122 −0.0000 | 2.15 | 11.113 | 25 |
| 10 | O 10 | −0.0156 0.0125 −0.0001 | 2.01 | 9.519 | 24 |
| 11 | O 10 | 0.0036 0.0053 −0.0190 | 1.65 | 9.088 | 25 |
| 12 | O 10 | −0.0159 −0.0122 −0.0000 | 4.11 | 20.090 | 25 |
| 13 | O 13 | −0.0156 0.0125 −0.0001 | 1.72 | 9.984 | 25 |
| 14 | O 13 | 0.0036 0.0053 −0.0190 | 4.50 | 23.148 | 25 |
| 15 | O 13 | −0.0159 −0.0122 −0.0000 | 1.75 | 9.260 | 25 |
| 16 | O 19 | −0.0156 0.0125 −0.0001 | 6.23 | 31.284 | 25 |
| 17 | O 19 | 0.0036 0.0053 −0.0190 | 1.71 | 8.339 | 25 |
| 18 | O 19 | −0.0159 −0.0122 −0.0000 | 1.32 | 6.160 | 25 |
| 19 | O 22 | −0.0156 0.0125 −0.0001 | 0.80 | 4.702 | 25 |
| 20 | O 22 | 0.0036 0.0053 −0.0190 | 2.83 | 15.389 | 25 |
| 21 | O 22 | −0.0159 −0.0122 −0.0000 | 4.12 | 19.635 | 24 |
| 22 | O 37 | −0.0156 0.0125 −0.0001 | 1.95 | 10.213 | 25 |
| 23 | O 37 | 0.0036 0.0053 −0.0190 | 3.58 | 17.973 | 25 |
| 24 | O 37 | −0.0159 −0.0122 −0.0000 | 4.16 | 20.536 | 25 |
| 25 | V 49 | −0.0156 0.0125 −0.0001 | 7.92 | 38.553 | 26 |
| 26 | V 49 | 0.0036 0.0053 −0.0190 | 9.35 | 45.878 | 25 |
| 27 | V 49 | −0.0159 −0.0122 −0.0000 | 8.87 | 42.580 | 25 |
| 28 | V 55 | −0.0156 0.0125 −0.0001 | 9.37 | 45.285 | 24 |
| 29 | V 55 | 0.0036 0.0053 −0.0190 | 9.08 | 46.531 | 24 |
| 30 | V 55 | −0.0159 −0.0122 −0.0000 | 8.95 | 45.267 | 25 |
| 31 | Cu 61 | −0.0156 0.0125 −0.0001 | 2.68 | 12.074 | 25 |
| 32 | Cu 61 | 0.0036 0.0053 −0.0190 | 2.22 | 8.840 | 26 |
| 33 | Cu 61 | −0.0159 −0.0122 −0.0000 | 1.18 | 3.994 | 26 |
| 34 | Cu 64 | −0.0156 0.0125 −0.0001 | 2.41 | 12.143 | 24 |
| 35 | Cu 64 | 0.0036 0.0053 −0.0190 | 3.70 | 18.516 | 24 |
| 36 | Cu 64 | −0.0159 −0.0122 −0.0000 | 3.39 | 16.941 | 26 |
| 37 | Y 70 | −0.0156 0.0125 −0.0001 | 2.78 | 14.130 | 24 |
| 38 | Y 70 | 0.0036 0.0053 −0.0190 | 2.36 | 11.787 | 24 |
| 39 | Y 70 | −0.0159 −0.0122 −0.0000 | 2.26 | 11.055 | 24 |
| 40 | O 1 | 0.0156 −0.0125 0.0001 | 5.65 | 29.212 | 24 |
| 41 | O 1 | −0.0036 −0.0053 0.0190 | 1.35 | 6.582 | 24 |
| 42 | O 1 | 0.0159 0.0122 0.0000 | 1.30 | 6.615 | 25 |
| 43 | O 4 | 0.0156 −0.0125 0.0001 | 3.02 | 15.068 | 25 |
| 44 | O 4 | −0.0036 −0.0053 0.0190 | 3.13 | 16.087 | 25 |
| 45 | O 4 | 0.0159 0.0122 0.0000 | 4.05 | 20.791 | 24 |
| 46 | O 7 | 0.0156 −0.0125 0.0001 | 1.95 | 9.795 | 25 |
| 47 | O 7 | −0.0036 −0.0053 0.0190 | 4.23 | 22.081 | 25 |
| 48 | O 7 | 0.0159 0.0122 0.0000 | 2.37 | 11.454 | 25 |
| 49 | O 10 | 0.0156 −0.0125 0.0001 | 1.76 | 9.295 | 25 |
| 50 | O 10 | −0.0036 −0.0053 0.0190 | 1.97 | 8.960 | 24 |
| 51 | O 10 | 0.0159 0.0122 0.0000 | 4.14 | 21.102 | 24 |
| 52 | O 13 | 0.0156 −0.0125 0.0001 | 2.30 | 10.082 | 25 |
| 53 | O 13 | −0.0036 −0.0053 0.0190 | 5.11 | 24.808 | 25 |
| 54 | O 13 | 0.0159 0.0122 0.0000 | 1.96 | 9.306 | 24 |
| 55 | O 19 | 0.0156 −0.0125 0.0001 | 5.81 | 28.951 | 25 |
| 56 | O 19 | −0.0036 −0.0053 0.0190 | 1.65 | 8.431 | 24 |
| 57 | O 19 | 0.0159 0.0122 0.0000 | 1.19 | 6.354 | 26 |
| 58 | O 22 | 0.0156 −0.0125 0.0001 | 1.11 | 4.825 | 25 |
| 59 | O 22 | −0.0036 −0.0053 0.0190 | 3.45 | 15.952 | 24 |
| 60 | O 22 | 0.0159 0.0122 0.0000 | 3.58 | 18.855 | 25 |
| 61 | O 37 | 0.0156 −0.0125 0.0001 | 2.21 | 10.484 | 25 |
| 62 | O 37 | −0.0036 −0.0053 0.0190 | 3.48 | 17.292 | 25 |
| 63 | O 37 | 0.0159 0.0122 0.0000 | 4.31 | 21.780 | 25 |
| 64 | V 49 | 0.0156 −0.0125 0.0001 | 8.15 | 41.820 | 24 |
| 65 | V 49 | −0.0036 −0.0053 0.0190 | 9.20 | 46.912 | 26 |
| 66 | V 49 | 0.0159 0.0122 0.0000 | 8.21 | 42.768 | 25 |
| 67 | V 55 | 0.0156 −0.0125 0.0001 | 8.03 | 41.765 | 26 |
| 68 | V 55 | −0.0036 −0.0053 0.0190 | 9.28 | 45.224 | 25 |
| 69 | V 55 | 0.0159 0.0122 0.0000 | 9.15 | 45.235 | 25 |
| 70 | Cu 61 | 0.0156 −0.0125 0.0001 | 2.23 | 12.287 | 25 |
| 71 | Cu 61 | −0.0036 −0.0053 0.0190 | 1.21 | 8.207 | 24 |
| 72 | Cu 61 | 0.0159 0.0122 0.0000 | 0.41 | 3.893 | 25 |
| 73 | Y 70 | 0.0156 −0.0125 0.0001 | 2.89 | 14.102 | 25 |
| 74 | Y 70 | −0.0036 −0.0053 0.0190 | 2.39 | 11.859 | 24 |
| 75 | Y 70 | 0.0159 0.0122 0.0000 | 2.16 | 10.965 | 25 |
| 76 | Cu 64 | 0.0156 −0.0125 0.0001 | 2.42 | 12.053 | 26 |
| 77 | Cu 64 | −0.0036 −0.0053 0.0190 | 3.70 | 18.513 | 25 |
| 78 | Cu 64 | 0.0159 0.0122 0.0000 | 3.39 | 16.896 | 26 |

## The run that the report quotes

```
DAV:  20    -0.868191616380E+03    0.63647E-04   -0.16425E-03 22488   0.292E-01    0.166E-01
DAV:  21    -0.868191597452E+03    0.18928E-04   -0.17556E-04 23384   0.958E-02    0.119E-01
DAV:  22    -0.868191544631E+03    0.52821E-04   -0.13873E-04 20960   0.567E-02    0.721E-02
DAV:  23    -0.868191518724E+03    0.25907E-04   -0.11716E-04 21472   0.452E-02    0.380E-02
DAV:  24    -0.868191526701E+03   -0.79766E-05   -0.15563E-05 15592   0.355E-02    0.376E-02
DAV:  25    -0.868191520455E+03    0.62454E-05   -0.33913E-06  9800   0.390E-02    0.184E-02
DAV:  26    -0.868191520621E+03   -0.16609E-06   -0.11755E-05 13464   0.187E-02
   1 F= -.86819152E+03 E0= -.86819152E+03  d E =-.320226E-21  mag=     9.0000
```

```
  FREE ENERGIE OF THE ION-ELECTRON SYSTEM (eV)
  ---------------------------------------------------
  free  energy   TOTEN  =      -868.19152062 eV

  energy  without entropy=     -868.19152062  energy(sigma->0) =     -868.19152062
 POSITION                                       TOTAL-FORCE (eV/Angst)
 -----------------------------------------------------------------------------------
    -11.26066      3.83656     -6.74192         0.003116     -0.002228     -0.003910
     -6.14744      3.83649     -6.72267        -0.001816      0.000423     -0.008861
     -8.88172     -2.19504     -6.72747         0.010923     -0.010688     -0.006729
     -5.32416      1.24655     -5.90694         0.005718      0.006831      0.001640
     -0.21093      1.24648     -5.88768         0.000066      0.001129      0.007704
    -10.43738      1.24662     -5.92619        -0.000679      0.012834      0.001025
     -8.99798      2.61086     -8.03258         0.008514     -0.004604     -0.017644
     -3.88475      2.61079     -8.01332        -0.000271     -0.004959     -0.000054
     -6.61904     -3.42074     -8.01812         0.000092     -0.004515      0.001593
     -3.43303     -0.20053     -8.64934         0.004459     -0.003136     -0.011550
     -5.81197      5.83107     -8.66380         0.001042     -0.006416     -0.010848
     -8.54626     -0.20046     -8.66859        -0.000649     -0.000332     -0.018381
    -10.82232      1.95129     -3.28292        -0.022525      0.006281      0.013515
     -5.70909      1.95121     -3.26367        -0.007847      0.012226      0.002907
     -8.44337     -4.08031     -3.26847        -0.014816      0.008608     -0.003399
    -13.35305      1.35535     -3.54633        -0.002462     -0.001642     -0.004633
     -8.23982      1.35528     -3.52708        -0.065653     -0.174709      0.116518
     -3.12659      1.35521     -3.50782         0.000544     -0.000364     -0.005750
     -5.97972     -0.84089     -7.45279         0.006338     -0.001378     -0.000419
     -8.35867      5.19071     -7.46725         0.007426     -0.003089     -0.001736
     -3.24544      5.19064     -7.44800        -0.000354      0.004265     -0.003355
     -6.57482     -2.57594     -5.30827         0.003967      0.013420     -0.008326
     -8.95377      3.45566     -5.32273        -0.001119      0.015487     -0.018949
     -3.84054      3.45558     -5.30348        -0.000797      0.011521     -0.014884
     -9.67922     -0.00896     -1.42069        -0.184899      0.026582      0.339663
     -4.56600     -0.00903     -1.40144        -0.001919      0.003640     -0.001727
     -6.94494      6.02257     -1.41589         0.002217      0.006149     -0.004715
     -7.41654     -1.23466     -2.71134         0.010773     -0.025007      0.079710
     -2.30331     -1.23473     -2.69209        -0.011003      0.010363      0.003942
     -4.68226      4.79687     -2.70654        -0.000750      0.004048      0.008789
     -7.85489      0.65062     -6.17034         0.025036     -0.005964     -0.016635
     -2.74166      0.65054     -6.15109         0.015225     -0.006714      0.008851
     -5.12060      6.68214     -6.16555         0.012801     -0.006185      0.009564
     -4.61021     -0.85383     -4.11128        -0.002544     -0.015055      0.013603
     -6.98916      5.17777     -4.12574        -0.000677     -0.012697      0.014458
     -9.72344     -0.85375     -4.13053         0.127500      0.086099      0.276985
    -12.23636      0.94312     -0.93400         0.010941     -0.009269      0.000148
     -7.12313      0.94305     -0.91474        -0.032529     -0.026541      0.012910
     -2.00990      0.94297     -0.89549         0.000156      0.010762     -0.002858
     -6.44085      1.65878     -8.51927         0.004733      0.013199     -0.021307
     -1.32762      1.65871     -8.50002         0.003132     -0.005546     -0.002676
    -11.55407      1.65886     -8.53852         0.009780     -0.001180     -0.009282
     -7.75200     -3.22924     -0.77022        -0.008576      0.004499      0.004622
    -10.13095      2.80236     -0.78467         0.001033     -0.011777      0.010032
     -5.01772      2.80229     -0.76542        -0.001215      0.006388      0.010389
     -5.20531     -2.58888     -1.96676        -0.005584     -0.001594     -0.001646
     -7.58426      3.44272     -1.98122         0.005656      0.001997      0.006742
    -10.31854     -2.58881     -1.98602        -0.000131      0.025980      0.004337
     -8.81398     -0.20510     -2.89681         0.149506      0.130940     -0.916766
     -3.69716     -0.19991     -2.89652         0.017199      0.005845      0.010218
     -6.07611      5.83169     -2.91098         0.009228      0.007534      0.008970
     -9.86682      2.80174     -6.53749        -0.015723     -0.015076      0.007578
     -4.75359      2.80167     -6.51824        -0.012044     -0.015493     -0.004462
     -7.48787     -3.22986     -6.52304        -0.020155     -0.002416     -0.012139
    -11.47265      2.27073     -1.73262        -0.003432      0.004315     -0.035966
     -6.35942      2.27066     -1.71336         0.006627     -0.006479     -0.052563
     -9.09370     -3.76087     -1.71816         0.020796     -0.047227     -0.009701
     -7.20456      0.33117     -7.72065        -0.023164      0.015749      0.049314
     -2.09133      0.33110     -7.70140        -0.011964      0.024834      0.017464
     -4.47027      6.36270     -7.71585        -0.006182      0.015656      0.020702
     -6.58274     -2.87555     -3.37640         0.025962     -0.000268      0.023538
     -8.96168      3.15605     -3.39086         0.032973     -0.029505      0.027102
     -3.84846      3.15597     -3.37161         0.017784      0.008379      0.020928
    -11.89522      1.30099     -4.73626         0.007262     -0.004988     -0.002020
     -6.78199      1.30092     -4.71701        -0.034843     -0.009412      0.023333
     -1.66876      1.30084     -4.69775         0.000177      0.000507     -0.002199
     -4.60229     -0.55421     -6.04315        -0.022448     -0.004273     -0.030573
     -6.98124      5.47739     -6.05761        -0.019867     -0.005312     -0.030173
     -9.71552     -0.55414     -6.06241        -0.015449     -0.010369      0.018515
     -4.79406     -2.21294     -8.84991        -0.003474      0.002337      0.008844
     -7.17301      3.81866     -8.86437         0.013659      0.031711      0.058667
     -2.05978      3.81858     -8.84512        -0.002080      0.003182      0.007461
     -6.39097     -1.21683     -0.56964         0.027487     -0.010028      0.017060
     -8.76992      4.81477     -0.58410         0.003051     -0.003905     -0.002371
    -11.50420     -1.21675     -0.58890        -0.053261     -0.033375      0.029864
 -----------------------------------------------------------------------------------
    total drift:                               -0.000218     -0.000251      0.000183
```

## Frequencies at the wave vectors that the supercell holds, in THz

(0.333, 0.333, 0.000): 1.40 1.95 2.89 3.01 3.20 3.47 3.65 4.04 4.10 4.17 4.19 4.37 4.46 4.58 4.89 5.13 5.29 5.44 5.60 5.65 5.96 6.09 6.23 6.47 6.80 6.86 6.95 7.15 7.36 7.53 7.68 7.86 8.15 8.32 8.75 9.19 9.23 9.40 9.50 10.08 10.37 10.40 10.86 11.28 11.47 11.75 11.88 12.17 12.23 12.78 13.02 13.22 13.40 13.55 13.81 14.22 14.65 15.98 17.12 21.44 21.50 21.84 21.95 22.40 22.61 23.14 23.47 24.39 24.56 25.13 25.38 25.63 25.94 26.96 27.97

Further known sources of error: the phonons' missing dipole–dipole term.
